# A search for the whole electrode reaction for S2: HfMo3F22

Its self-consistent runs, the preliminary ones and those for corrections included. Energies and band edges depend on the cutoff and k-points, and different programs and functionals share no zero
| Program | Functional | Cutoff (eV) | Cell | Å³/atom | k-points | Energy (eV) | Pressure (GPa) | Largest force (eV/Å) |
| --- | --- | --- | --- | --- | --- | --- | --- | --- |
| VASP | r2scan+rvv10 (spin) | 500 | Hf4F16 | 11.810 | 11 | −317.80547 |  | 0.0531 |
| VASP | r2scan+rvv10 | 600 | Hf4F16 | 11.557 | 6 | −317.78259 | 0.008 | 0.0222 |
| VASP | r2scan+rvv10 | 600 | Hf4F16 | 11.557 | 32 | −317.78367 | 0.045 | 0.0213 |
| VASP | r2scan+rvv10 (spin) | 500 | Mo4F24 | 13.980 | 8 | −249.80265 |  | 0.0553 |
| VASP | r2scan+rvv10 | 600 | Mo4F24 | 13.336 | 6 | −249.78988 | −0.036 | 0.0077 |
| VASP | r2scan+rvv10 | 600 | Mo4F24 | 13.336 | 16 | −249.79214 | 0.004 | 0.0087 |
| VASP | r2scan+rvv10 (spin) | 500 | Hf6F24 | 12.062 | 8 | −476.41559 |  | 0.1046 |
| VASP | r2scan+rvv10 | 600 | Hf6F24 | 11.857 | 6 | −476.40001 | 0.163 | 0.0254 |
| VASP | r2scan+rvv10 | 600 | Hf6F24 | 11.857 | 21 | −476.40094 | 0.191 | 0.0243 |
| VASP | r2scan+rvv10 (spin) | 500 | Li1F1 | 8.176 | 20 | −13.27824 |  | 0.0000 |
| VASP | r2scan+rvv10 | 600 | Li1F1 | 7.865 | 16 | −13.28396 | 0.098 | 0.0000 |
| VASP | r2scan+rvv10 | 600 | Li1F1 | 7.865 | 56 | −13.28395 | −0.220 | 0.0000 |
| VASP | r2scan+rvv10 (spin) | 500 | Li16Hf4F32 | 9.867 | 6 | −531.79842 |  | 0.1417 |
| VASP | r2scan+rvv10 | 600 | Li16Hf4F32 | 9.626 | 6 | −531.84152 | 0.009 | 0.0316 |
| VASP | r2scan+rvv10 | 600 | Li16Hf4F32 | 9.626 | 16 | −531.84173 | −0.168 | 0.0316 |
| VASP | r2scan+rvv10 (spin) | 500 | Mo1 | 15.892 | 20 | −26.58680 |  | 0.0000 |
| VASP | r2scan+rvv10 | 600 | Mo1 | 15.582 | 56 | −26.61728 | 0.386 | 0.0000 |
| VASP | r2scan+rvv10 (spin) | 500 | Mo1 | 15.582 | 104 | −26.62213 |  | 0.0000 |
| VASP | r2scan+rvv10 | 500 | Mo1 | 15.582 | 104 | −26.62213 |  | 0.0000 |
| VASP | r2scan+rvv10 | 600 | Mo1 | 15.582 | 256 | −26.64450 | −0.410 | 0.0000 |
